# A search for the first reaction for F3-1: Sr5Ti9Hg3PbO27

Its self-consistent runs, the preliminary ones and those for corrections included. Energies and band edges depend on the cutoff and k-points, and different programs and functionals share no zero
| Program | Functional | Cutoff (eV) | Cell | Å³/atom | k-points | Energy (eV) | Pressure (GPa) | Largest force (eV/Å) |
| --- | --- | --- | --- | --- | --- | --- | --- | --- |
| VASP | r2scan+rvv10 (spin) | 500 | Hg4O4 | 16.745 | 16 | −221.33204 |  | 0.0650 |
| VASP | r2scan+rvv10 | 600 | Hg4O4 | 16.084 | 10 | −221.40338 | 0.040 | 0.0021 |
| VASP | r2scan+rvv10 | 600 | Hg4O4 | 16.084 | 36 | −221.39152 | 0.082 | 0.0040 |
| VASP | r2scan+rvv10 (spin) | 500 | Ti4O8 | 10.222 | 16 | −146.40333 |  | 0.0331 |
| VASP | r2scan+rvv10 | 600 | Ti4O8 | 10.145 | 12 | −146.45188 | 0.024 | 0.0081 |
| VASP | r2scan+rvv10 | 600 | Ti4O8 | 10.145 | 39 | −146.45347 | 0.033 | 0.0082 |
| VASP | r2scan+rvv10 (spin) | 500 | Ti6Pb2O14 | 12.158 | 10 | −348.07839 |  | 0.0840 |
| VASP | r2scan+rvv10 | 600 | Ti6Pb2O14 | 12.046 | 6 | −348.16093 | 0.039 | 0.0186 |
| VASP | r2scan+rvv10 | 600 | Ti6Pb2O14 | 12.046 | 28 | −348.16298 | 0.028 | 0.0180 |
| VASP | r2scan+rvv10 (spin) | 500 | Sr2Ti2O6 | 11.924 | 12 | −138.81966 |  | 0.0113 |
| VASP | r2scan+rvv10 | 600 | Sr2Ti2O6 | 11.824 | 6 | −138.82497 | 0.016 | 0.0024 |
| VASP | r2scan+rvv10 | 600 | Sr2Ti2O6 | 11.824 | 27 | −138.84486 | −0.049 | 0.0079 |
| VASP | r2scan+rvv10 (spin) | 500 | Ti2O4 | 10.403 | 15 | −73.14892 |  | 0.0108 |
| VASP | r2scan+rvv10 | 600 | Ti2O4 | 10.331 | 12 | −73.17050 | 0.100 | 0.0048 |
| VASP | r2scan+rvv10 | 600 | Ti2O4 | 10.331 | 42 | −73.17343 | 0.074 | 0.0068 |
| VASP | r2scan+rvv10 (spin) | 500 | Pb4O8 | 13.766 | 12 | −280.52126 |  | 0.0441 |
| VASP | r2scan+rvv10 | 600 | Pb4O8 | 13.588 | 16 | −280.52996 | −0.017 | 0.0040 |
| VASP | r2scan+rvv10 | 600 | Pb4O8 | 13.588 | 63 | −280.52738 | −0.107 | 0.0038 |
| VASP | r2scan+rvv10 (spin) | 500 | Sr2O12 | 13.953 | 12 | −119.07731 |  | 1.4727 |
| VASP | r2scan+rvv10 (spin) | 600 | Sr2O12 | 13.694 | 14 | −119.91213 | −0.104 | 0.0312 |
| VASP | r2scan+rvv10 (spin) | 600 | Sr2O12 | 13.681 | 14 | −119.91147 | −0.016 | 0.0091 |
| VASP | r2scan+rvv10 | 500 | Sr2O12 | 13.681 | 24 | −117.49346 |  | 0.7555 |
| VASP | r2scan+rvv10 (spin) | 500 | Sr2O12 | 13.681 | 24 | −119.90896 |  | 0.0392 |
| VASP | r2scan+rvv10 (spin) | 500 | Sr2O12 | 13.681 | 24 | −119.68577 |  | 0.1859 |
| VASP | r2scan+rvv10 (spin) | 500 | Sr2O12 | 13.681 | 24 | −119.90896 |  | 0.0425 |
| VASP | r2scan+rvv10 (spin) | 500 | Sr2O12 | 13.681 | 24 | −119.84035 |  | 0.2578 |
| VASP | r2scan+rvv10 (spin) | 500 | Sr2O12 | 13.681 | 24 | −119.90896 |  | 0.0417 |
| VASP | r2scan+rvv10 (spin) | 500 | Sr4O24 | 13.681 | 17 | −239.78060 |  | 0.0429 |
| VASP | r2scan+rvv10 (spin) | 500 | Sr2O12 | 13.681 | 27 | −119.90843 |  | 0.0394 |
| VASP | r2scan+rvv10 (spin) | 600 | Sr2O12 | 13.784 | 17 | −119.91718 | 0.075 | 0.0251 |
| VASP | r2scan+rvv10 (spin) | 600 | Sr2O12 | 13.784 | 72 | −119.91542 | 0.020 | 0.0229 |
| VASP | r2scan+rvv10 (spin) | 600 | Sr2O12 | 13.681 | 72 | −119.91398 | −0.076 | 0.0149 |
| VASP | r2scan+rvv10 (spin) | 500 | Sr2O12 | 13.953 | 33 | −119.07498 |  | 1.4675 |
| VASP | r2scan+rvv10 (spin) | 500 | Sr2O12 | 13.953 | 33 | −119.13524 |  | 1.2100 |
| VASP | r2scan+rvv10 (spin) | 500 | Sr2O12 | 13.953 | 33 | −119.13526 |  | 1.2083 |
| VASP | r2scan+rvv10 (spin) | 500 | Sr2O12 | 13.953 | 33 | −119.07498 |  | 1.4677 |
| VASP | r2scan+rvv10 (spin) | 500 | Sr1Ti1O3 | 11.953 | 10 | −69.40312 |  | 0.0000 |
| VASP | r2scan+rvv10 | 600 | Sr1Ti1O3 | 11.838 | 8 | −69.41025 | 0.042 | 0.0000 |
| VASP | r2scan+rvv10 | 600 | Sr1Ti1O3 | 11.838 | 28 | −69.42068 | −0.004 | 0.0000 |
